# Charges and bonding: SrMnAg2I8, polymorph S19

The nominal charges in SrMnAg2I8 are Sr +2, Mn +4, Ag +1 and I -1.

Charges and bonding of SrMnAg2I8 in polymorph S19
Structure: S19 (P21), 24 atoms
Spins: parallel, the lowest order found in this cell; U − J: Mn 1.8 eV, as calculated in VASP for this composition, chosen within the range tried to match HSE06's moment
Method: Bader basins of the density in r²SCAN+U with rVV10, by critic2

Bader charges (e) and basin volumes (Å³), as each element's mean (± is the change with lighter settings and to HSE06, and at least 0.01)
Sr: +1.54 ± 0.01, nominal charge +2, volume 20.4
Mn: +1.21 ± 0.02, nominal charge +4, volume 13.9
Ag: +0.35 ± 0.01, nominal charge +1, volume 23.7
I: -0.43 ± 0.01, nominal charge -1, volume 43.8, sites from -0.69 to +0.03
Nominal charges are assumed with the formula, for every polymorph alike, and need not be this structure's oxidation states

Hirshfeld charges (e), as each element's mean
Sr +0.23, Mn +0.22, Ag +0.15, I -0.09

Least density on the line between neighbours (e/Å³), as a mean, with their mean distance and the ELF there
I–I: 0.31 at 3.00 Å, ELF 0.49
Ag–I: 0.29 at 2.86 Å, ELF 0.21
Mn–I: 0.23 at 2.93 Å, ELF 0.30
Sr–I: 0.11 at 3.42 Å, ELF 0.08
Sr–Sr: 0.03 at 4.49 Å, ELF 0.04

Range of the smooth density's electrostatic energy at the nuclei, among each element's sites (eV; not core levels: no exchange, correlation or one-centre terms)
Sr 0.00, Mn 0.00, Ag 0.17, I 1.35

Moments of 0.1 μB or more, in spheres (radii Mn 1.26 Å; the spin outside is missed, so projected moments can be larger)
Mn +4.59, +4.59

Wall time and hardware
r²SCAN+rVV10+U, self-consistent (for the charges), in VASP at 600 eV, 24 atoms of S19 (P21), 12 k-points, 150 bands: 642 s on 60 CPU cores (AMD EPYC)
r²SCAN+rVV10+U, ELF of converged orbitals (for the charges), in VASP at 600 eV, 24 atoms of S19 (P21), 12 k-points, 150 bands: 10 s on 60 CPU cores (AMD EPYC)
r²SCAN+U, self-consistent (for the charges' error bars), in VASP at 500 eV, 24 atoms of S19 (P21), 2 k-points, 150 bands: 139 s on 60 CPU cores (Intel(R) Xeon(R) Processor)
HSE06, self-consistent from converged r²SCAN+U orbitals (for the charges' error bars), in VASP at 500 eV, 24 atoms of S19 (P21), 2 k-points, 150 bands: 254 s on 60 CPU cores (Intel(R) Xeon(R) Processor)
Bader basins in critic2, 24 atoms of S19 (P21), grid 80×192×300: 6.9 s with 16 CPU threads (AMD EPYC)
Hirshfeld charges in critic2, 24 atoms of S19 (P21), grid 80×192×300: 12.5 s with 16 CPU threads (AMD EPYC)
